# The study of self-trapping for MgZn2SnOF6: Mg5Zn8Sn5O4F28

Its other runs
| Program | Run | Functional | Cutoff or basis | Atoms | k-mesh | Energy (eV) | Levels round the gap (eV) |
| --- | --- | --- | --- | --- | --- | --- | --- |
| VASP | supercell | pbesol | 420 eV | 88 | one point | −424.05569 | 1.151 1.519 4.130 4.538 |
| VASP | supercell | r2scan+rvv10 | 420 eV | 88 | one point | −783.85155 | 1.450 1.848 4.918 5.244 |
| VASP | supercell distorted for a carrier | pbesol | 420 eV | 88 | one point | −423.67580 | 1.562 2.086 4.235 4.637 |
| VASP | supercell distorted for a carrier | pbesol | 420 eV | 88 | one point | −423.85232 | 1.402 1.755 4.222 4.706 |
| VASP | supercell distorted for a carrier | pbesol | 420 eV | 88 | one point | −423.80603 | 1.470 1.831 4.253 4.785 |
| VASP | supercell distorted for a carrier | pbesol | 420 eV | 88 | one point | −423.62632 | 1.561 2.120 4.228 4.605 |
| VASP | supercell distorted for a carrier | pbesol | 420 eV | 88 | one point | −423.64924 | 1.576 2.115 4.239 4.668 |
| VASP | supercell distorted for a carrier | pbesol | 420 eV | 88 | one point | −423.51765 | 1.429 1.788 4.230 4.731 |
| VASP | supercell distorted for a carrier | pbesol | 420 eV | 88 | one point | −423.59766 | 1.574 2.168 4.231 4.636 |
| VASP | supercell distorted for a carrier | r2scan+rvv10 | 420 eV | 88 | one point | −783.42193 | 1.877 2.457 5.048 5.364 |
| VASP | supercell | pbesol | 420 eV | 88 | one point | −424.04798 | 1.186 1.553 4.140 4.529 |
| VASP | supercell distorted for a carrier | pbesol | 420 eV | 88 | one point | −423.76336 | 1.652 1.949 4.245 4.642 |
| VASP | supercell distorted for a carrier | pbesol | 420 eV | 88 | one point | −423.80337 | 1.605 1.903 4.256 4.744 |
| VASP | supercell distorted for a carrier | pbesol | 420 eV | 88 | one point | −423.69382 | 1.702 2.022 4.274 4.737 |
| VASP | supercell distorted for a carrier | pbesol | 420 eV | 88 | one point | −423.67871 | 1.648 2.024 4.302 4.859 |
